# A shear to the peak of the stress for S1: CeCr2AgO8

Its self-consistent runs, the preliminary ones and those for corrections included. Energies and band edges depend on the cutoff and k-points, and different programs and functionals share no zero
| Program | Functional | Cutoff (eV) | Cell | Å³/atom | k-points | Energy (eV) | Pressure (GPa) | Largest force (eV/Å) |
| --- | --- | --- | --- | --- | --- | --- | --- | --- |
| Our DFT code | r2scan+rvv10 (spin) | 500 | Ag2Ce2Cr4O16 | 13.186 | 18 | −51008.72774 | −0.346 | 0.1772 |
| Our DFT code | r2scan+rvv10 (spin) | 500 | Ag2Ce2Cr4O16 | 13.077 | 61 | −51008.76591 | 0.008 | 0.0060 |
| Our DFT code | r2scan+rvv10 (spin) | 500 | Ag2Ce2Cr4O16 | 13.077 | 146 | −51008.76589 | 0.008 | 0.0057 |
| Our DFT code | r2scan+rvv10 (spin) | 500 | Ag2Ce2Cr4O16 | 13.077 | 114 | −51008.76107 | −0.122 | 0.0012 |
| Our DFT code | r2scan+rvv10 (spin) | 500 | Ag2Ce2Cr4O16 | 13.208 | 114 | −51008.74872 | −0.772 | 0.0011 |
| Our DFT code | r2scan+rvv10 (spin) | 500 | Ag2Ce2Cr4O16 | 13.208 | 114 | −51008.74857 | −0.805 | 0.0009 |
| Our DFT code | r2scan+rvv10 (spin) | 500 | Ag2Ce2Cr4O16 | 13.208 | 114 | −51008.74956 | −0.818 | 0.0008 |
| Our DFT code | r2scan+rvv10 (spin) | 500 | Ag2Ce2Cr4O16 | 13.077 | 114 | −51008.75694 | −0.184 | 0.0012 |
| Our DFT code | r2scan+rvv10 (spin) | 500 | Ag2Ce2Cr4O16 | 13.077 | 114 | −51008.75786 | −0.132 | 0.0011 |
| Our DFT code | r2scan+rvv10 (spin) | 500 | Ag2Ce2Cr4O16 | 13.054 | 114 | −51008.76172 | 0.002 | 0.0021 |
| Our DFT code | r2scan+rvv10 (spin) | 500 | Ag2Ce2Cr4O16 | 12.983 | 114 | −51008.70320 | 0.108 | 0.0009 |
| Our DFT code | r2scan+rvv10 (spin) | 500 | Ag2Ce2Cr4O16 | 13.002 | 114 | −51008.70354 | −0.003 | 0.0013 |
| Our DFT code | r2scan+rvv10 (spin) | 500 | Ag2Ce2Cr4O16 | 12.930 | 114 | −51008.53832 | 0.316 | 0.0017 |
| Our DFT code | r2scan+rvv10 (spin) | 500 | Ag2Ce2Cr4O16 | 12.989 | 114 | −51008.54148 | 0.008 | 0.0024 |
| Our DFT code | r2scan+rvv10 (spin) | 500 | Ag2Ce2Cr4O16 | 12.992 | 114 | −51008.54158 | 0.001 | 0.0016 |
| Our DFT code | r2scan+rvv10 (spin) | 500 | Ag2Ce2Cr4O16 | 12.977 | 114 | −51008.34296 | 0.554 | 0.0010 |
| Our DFT code | r2scan+rvv10 (spin) | 500 | Ag2Ce2Cr4O16 | 13.115 | 114 | −51008.36554 | 0.041 | 0.0015 |
| Our DFT code | r2scan+rvv10 (spin) | 500 | Ag2Ce2Cr4O16 | 13.147 | 61 | −51008.37136 | 0.020 | 0.0015 |
| Our DFT code | r2scan+rvv10 (spin) | 500 | Ag2Ce2Cr4O16 | 13.245 | 61 | −51008.38110 | −0.024 | 0.0008 |
| Our DFT code | r2scan+rvv10 (spin) | 500 | Ag2Ce2Cr4O16 | 13.213 | 61 | −51008.38032 | 0.008 | 0.0011 |
| Our DFT code | r2scan+rvv10 (spin) | 500 | Ag2Ce2Cr4O16 | 13.218 | 61 | −51008.38045 | 0.002 | 0.0011 |
| Our DFT code | r2scan+rvv10 (spin) | 500 | Ag2Ce2Cr4O16 | 12.998 | 114 | −51008.63165 | −0.058 | 0.0020 |
| Our DFT code | r2scan+rvv10 (spin) | 500 | Ag2Ce2Cr4O16 | 12.986 | 114 | −51008.63173 | 0.000 | 0.0014 |
| Our DFT code | r2scan+rvv10 (spin) | 500 | Ag2Ce2Cr4O16 | 12.985 | 114 | −51008.44190 | 0.190 | 0.0023 |
| Our DFT code | r2scan+rvv10 (spin) | 500 | Ag2Ce2Cr4O16 | 13.030 | 114 | −51008.44532 | 0.018 | 0.0015 |
| Our DFT code | r2scan+rvv10 (spin) | 500 | Ag2Ce2Cr4O16 | 13.038 | 114 | −51008.44586 | 0.006 | 0.0017 |
| Our DFT code | r2scan+rvv10 (spin) | 500 | Ag2Ce2Cr4O16 | 13.048 | 114 | −51008.44658 | 0.001 | 0.0013 |
| Our DFT code | r2scan+rvv10 (spin) | 500 | Ag2Ce2Cr4O16 | 13.055 | 114 | −51008.44696 | 0.003 | 0.0023 |
| Our DFT code | r2scan+rvv10 (spin) | 500 | Ag2Ce2Cr4O16 | 12.989 | 114 | −51008.58840 | −0.015 | 0.0021 |
| Our DFT code | r2scan+rvv10 (spin) | 500 | Ag2Ce2Cr4O16 | 12.986 | 114 | −51008.58842 | −0.001 | 0.0012 |
| Our DFT code | r2scan+rvv10 (spin) | 500 | Ag2Ce2Cr4O16 | 13.024 | 114 | −51008.49366 | −0.030 | 0.0019 |
| Our DFT code | r2scan+rvv10 (spin) | 500 | Ag2Ce2Cr4O16 | 13.015 | 114 | −51008.49339 | −0.009 | 0.0016 |
| Our DFT code | r2scan+rvv10 (spin) | 500 | Ag2Ce2Cr4O16 | 13.012 | 114 | −51008.49332 | −0.006 | 0.0024 |
